# Excerpts of the DFT runs: K2Na5Li19Cu4Ag2Cl32

Calculated with VASP (r²SCAN+rVV10).

The nominal charges in K2Na5Li19Cu4Ag2Cl32 are K +1, Na +1, Li +1, Cu +1, Ag +1 and Cl -1.

VASP, the last line of OSZICAR for every state that had DFT:
polymorph F2, state F2-1, 64 atoms: 1 F= -.48959459E+03 E0= -.48959459E+03  d E =-.179798E-81
    E0 / atoms = -489.59459 / 64 = -7.64992 eV
polymorph F2, state F2-210, 64 atoms: 1 F= -.48939326E+03 E0= -.48939326E+03  d E =-.623172E-12
    E0 / atoms = -489.39326 / 64 = -7.64677 eV
polymorph S3245, state S3245, 64 atoms: 1 F= -.48898314E+03 E0= -.48898314E+03  d E =-.156676E-79
    E0 / atoms = -488.98314 / 64 = -7.64036 eV
polymorph F2, state F2-713, 64 atoms: 1 F= -.48885098E+03 E0= -.48885098E+03  d E =-.758567E-15
    E0 / atoms = -488.85098 / 64 = -7.63830 eV
polymorph F1, state F1-3, 64 atoms: 1 F= -.48878053E+03 E0= -.48878053E+03  d E =-.553195E-80
    E0 / atoms = -488.78053 / 64 = -7.63720 eV
polymorph F2, state F2-1224, 64 atoms: 1 F= -.48872448E+03 E0= -.48872448E+03  d E =-.243880E-68
    E0 / atoms = -488.72448 / 64 = -7.63632 eV
polymorph F1, state F1-127, 64 atoms: 1 F= -.48857144E+03 E0= -.48857144E+03  d E =-.136137E-60
    E0 / atoms = -488.57144 / 64 = -7.63393 eV
polymorph S334, state S326, 64 atoms: 1 F= -.48850215E+03 E0= -.48850215E+03  d E =-.777326E-23
    E0 / atoms = -488.50215 / 64 = -7.63285 eV
polymorph S587, state S587, 64 atoms: 1 F= -.48849004E+03 E0= -.48849004E+03  d E =-.942415E-43
    E0 / atoms = -488.49004 / 64 = -7.63266 eV
polymorph S334, state S334, 64 atoms: 1 F= -.48847658E+03 E0= -.48847658E+03  d E =-.237662E-35
    E0 / atoms = -488.47658 / 64 = -7.63245 eV
polymorph S1309, state S1309, 64 atoms: 1 F= -.48836827E+03 E0= -.48836827E+03  d E =-.165814E-74
    E0 / atoms = -488.36827 / 64 = -7.63075 eV
polymorph S1131, state S1131, 64 atoms: 1 F= -.48835222E+03 E0= -.48835222E+03  d E =-.964171E-84
    E0 / atoms = -488.35222 / 64 = -7.63050 eV
polymorph F1, state F1-1243, 64 atoms: 1 F= -.48819734E+03 E0= -.48819734E+03  d E =-.294187E-18
    E0 / atoms = -488.19734 / 64 = -7.62808 eV
polymorph S5110, state S5110, 64 atoms: 1 F= -.48808300E+03 E0= -.48808300E+03  d E =-.257658E-19
    E0 / atoms = -488.08300 / 64 = -7.62630 eV
polymorph F1, state F1-2173, 64 atoms: 1 F= -.48804244E+03 E0= -.48804244E+03  d E =-.170344E-82
    E0 / atoms = -488.04244 / 64 = -7.62566 eV
polymorph F1, state F1-SQS, 64 atoms: 1 F= -.48792225E+03 E0= -.48792225E+03  d E =-.147889E-14
    E0 / atoms = -487.92225 / 64 = -7.62379 eV
polymorph S3932, state S3932, 64 atoms: 1 F= -.48757856E+03 E0= -.48757856E+03  d E =-.121213E-44
    E0 / atoms = -487.57856 / 64 = -7.61841 eV
The same for the competing phases that are in no reaction up to 1200 K:
Cl3LiNa2, 6 atoms: 1 F= -.40568027E+02 E0= -.40568027E+02  d E =-.745989E-46
    E0 / atoms = -40.56803 / 6 = -6.76134 eV
AgCl (a lone molecule), 2 atoms: 1 F= -.23319646E+02 E0= -.23319646E+02  d E =-.160459E-15
    E0 / atoms = -23.31965 / 2 = -11.65982 eV
ClK (a lone molecule), 2 atoms: 1 F= -.16180168E+02 E0= -.16180168E+02  d E =-.659135E-29
    E0 / atoms = -16.18017 / 2 = -8.09008 eV
ClLi (a lone molecule), 2 atoms: 1 F= -.11703143E+02 E0= -.11703143E+02  d E =-.400570E-47
    E0 / atoms = -11.70314 / 2 = -5.85157 eV
ClNa (a lone molecule), 2 atoms: 1 F= -.10822891E+02 E0= -.10822891E+02  d E =-.143676E-12
    E0 / atoms = -10.82289 / 2 = -5.41145 eV
ClCu (a lone molecule), 2 atoms: 1 F= -.14754156E+02 E0= -.14754156E+02  d E =-.369087E-16
    E0 / atoms = -14.75416 / 2 = -7.37708 eV

VASP's OSZICAR for state F2-210:
       N       E                     dE             d eps       ncg     rms          rms(c)
DAV:   1    -0.489538284656E+03   -0.48954E+03   -0.12686E+01  6792   0.122E+01    0.760E+00
DAV:   2    -0.489398741483E+03    0.13954E+00   -0.34895E+00  8004   0.124E+01    0.472E+00
DAV:   3    -0.489386178094E+03    0.12563E-01   -0.71586E-01  8712   0.423E+00    0.308E+00
DAV:   4    -0.489396536636E+03   -0.10359E-01   -0.13143E-01  8592   0.208E+00    0.103E+00
DAV:   5    -0.489394154972E+03    0.23817E-02   -0.56353E-02  9516   0.114E+00    0.397E-01
DAV:   6    -0.489393946205E+03    0.20877E-03   -0.10583E-02  9732   0.414E-01    0.247E-01
DAV:   7    -0.489393693869E+03    0.25234E-03   -0.21575E-03  9528   0.195E-01    0.186E-01
DAV:   8    -0.489393328742E+03    0.36513E-03   -0.90196E-04  8940   0.152E-01    0.650E-02
DAV:   9    -0.489393267644E+03    0.61098E-04   -0.25348E-04  6096   0.693E-02    0.457E-02
DAV:  10    -0.489393257257E+03    0.10386E-04   -0.11469E-04  6888   0.482E-02
   1 F= -.48939326E+03 E0= -.48939326E+03  d E =-.623172E-12

VASP's OUTCAR for state F2-210, positions and forces, with the atoms in the order Li Li Li Li Li Li Li Li Li Li Li Li Li Li Li Li Li Li Li Na Na Na Na Na Cl Cl Cl Cl Cl Cl Cl Cl Cl Cl Cl Cl Cl Cl Cl Cl Cl Cl Cl Cl Cl Cl Cl Cl Cl Cl Cl Cl Cl Cl Cl Cl K K Cu Cu Cu Cu Ag Ag:
 POSITION                                       TOTAL-FORCE (eV/Angst)
 -----------------------------------------------------------------------------------
      1.40236      1.69948      2.37524        -0.002119      0.002287      0.014666
      7.70069      2.66188      1.81741        -0.007770     -0.011725      0.006622
      4.21968      3.55544      1.07960        -0.009155      0.001190      0.005637
      6.17069      5.70193      3.21364        -0.009224      0.018202     -0.010330
     10.43384      4.50199      0.40698         0.002269     -0.005558      0.004371
      2.73238      6.51040      2.48207         0.017423      0.007321      0.005831
      8.98942      7.56230      1.82109        -0.006314      0.005605      0.007836
      5.55175      8.56785      1.08572         0.002255      0.007492     -0.004504
     11.86115      9.52181      0.35878         0.016662      0.004318     -0.030873
      8.18942      4.94402     11.80906        -0.008663      0.001379     -0.004900
      7.51187      7.74109      9.71167        -0.001853     -0.005100     -0.007336
      9.56492      9.93473     11.81735        -0.002933      0.005151      0.003862
      4.71045      5.88342     11.00060        -0.001463      0.006778     -0.004549
     12.31667     11.89405     10.47735         0.000652     -0.014772      0.003931
     10.98150      6.83617     10.45041        -0.003624     -0.011355      0.010179
     10.14533      9.66125      8.40532         0.016093      0.006299     -0.022184
      8.99061      4.79418      8.37029        -0.010308     -0.012927     -0.006493
      8.86664     12.86926      9.72209        -0.009774      0.002953     -0.005421
      2.63588      3.82043      8.90544        -0.003322      0.000153      0.010619
      4.86559      8.75260      4.80005        -0.000887     -0.000539      0.000841
      6.83267     10.71265      7.24514         0.000700     -0.004732      0.004153
      3.19544      3.70470      4.87666         0.003830      0.001597     -0.005738
      4.00058      8.80014      8.81723        -0.001310      0.002025     -0.006546
      6.09202     10.88558     11.13810        -0.004634     -0.002016      0.003082
      8.24149     10.32126      9.64844        -0.011227     -0.002463      0.006511
      6.81548     13.47963     11.07985        -0.019718      0.003640      0.020447
      4.69777     11.39389      8.96337         0.007526      0.001423     -0.006043
      4.89509      6.10642      1.14052         0.005615     -0.004605      0.006997
     10.93827     12.25211      8.40959         0.000614      0.003181     -0.004072
      6.86055      5.27961      9.67516         0.009206     -0.005302     -0.007175
      4.66548      3.28292      7.45605         0.010182     -0.001890     -0.007547
     10.23955     12.45618     11.87856         0.006154      0.000312      0.006816
     10.92052      3.95825      6.79372         0.001423     -0.011802      0.006196
      9.53558      7.20200      8.54221        -0.001455      0.022728     -0.004439
      7.88109      5.49538      5.69490        -0.005777      0.002812     -0.003795
     10.30182      4.32909     10.49519         0.000411      0.006065     -0.003159
      4.16414      6.18325      4.70167        -0.004020      0.002243      0.002345
     12.62865      9.73659      6.41122        -0.003478     -0.000418     -0.002821
     10.42606      6.88811      3.72431        -0.014084      0.001126      0.008002
      3.23661      6.22197      8.98505         0.017657     -0.000212     -0.011643
      6.99599      7.98614      3.27778        -0.009828      0.008904     -0.013761
      6.02578     11.10918      4.62236         0.007373      0.002154     -0.012357
      3.43377      9.15555      2.45441         0.000494      0.001076      0.016430
      6.15207      8.17201      7.28720        -0.001144     -0.001151      0.000520
      9.54285     10.16537      1.98012        -0.019365      0.010692      0.017067
      5.64312      3.31338      3.16930        -0.008532     -0.016769      0.003802
      3.44313      1.02030      1.01575         0.000726     -0.000186      0.003997
      9.17920      9.59285      6.02609         0.002288     -0.000537      0.004998
      9.71507      2.01443      0.35170         0.003352     -0.005911     -0.009502
      8.30772      5.09698      1.68881        -0.001817     -0.007680     -0.001378
      8.87495      7.41378     11.89933         0.003344      0.002752     -0.001597
      9.30588      2.45949      3.81756         0.005168      0.000613      0.004175
      5.44896      8.27128     11.06579        -0.002849     -0.000362      0.005109
     11.03362      7.08008      0.39146         0.004783      0.003523     -0.005061
     11.63910      9.38900     10.40553         0.004531     -0.001683      0.000758
      2.20153      4.07352      2.32113        -0.007607      0.002439      0.006741
      7.02436      2.56577      5.69309         0.001855      0.000713     -0.003400
     11.49462      6.88815      6.42093         0.000722     -0.001485      0.000935
      7.60480     10.96435      2.97943         0.021200     -0.009968     -0.007673
      9.28574      4.79256      3.90672         0.002798     -0.002933      0.000757
      7.94656      7.79171      5.42317         0.006066     -0.007486      0.019049
     13.00333     11.83607      7.11196         0.005599      0.001963     -0.008633
     11.10635      9.67273      4.10766         0.001485      0.001334     -0.001284
      5.45204      5.69871      7.18312         0.003794     -0.000875      0.000935
 -----------------------------------------------------------------------------------
    total drift:                               -0.037451      0.027959      0.003900
